# A search for the first reaction for S24: Zn4HI7

Its self-consistent runs, the preliminary ones and those for corrections included. Energies and band edges depend on the cutoff and k-points, and different programs and functionals share no zero
| Program | Functional | Cutoff (eV) | Cell | Å³/atom | k-points | Energy (eV) | Pressure (GPa) | Largest force (eV/Å) |
| --- | --- | --- | --- | --- | --- | --- | --- | --- |
| VASP | r2scan+rvv10 (spin) | 500 | H2 | 11.780 | 30 | −6.81535 |  | 0.0908 |
| VASP | r2scan+rvv10 | 600 | H2 | 12.342 | 18 | −6.82594 | −0.005 | 0.0026 |
| VASP | r2scan+rvv10 | 600 | H2 | 92.853 | 18 | −6.81724 | 0.263 | 0.1970 |
| VASP | r2scan+rvv10 | 600 | H2 | 10.020 | 6 | −6.82759 | 0.105 | 0.0569 |
| VASP | r2scan+rvv10 | 600 | H2 | 62.353 | 22 | −6.81759 | 0.245 | 0.1368 |
| VASP | r2scan+rvv10 | 600 | H2 | 10.009 | 6 | −6.82735 | −0.020 | 0.0060 |
| VASP | r2scan+rvv10 (spin) | 500 | Zn16I32 | 40.875 | 3 | −946.56998 |  | 0.0246 |
| VASP | r2scan+rvv10 | 600 | Zn16I32 | 37.110 | 3 | −947.02758 | 0.010 | 0.0021 |
| VASP | r2scan+rvv10 | 600 | Zn16I32 | 37.110 | 5 | −947.13273 | −0.063 | 0.0105 |
| VASP | r2scan+rvv10 | 600 | O1H2 | 650.000 | 1 | −15.06426 | −0.002 | 0.0012 |
| VASP | r2scan+rvv10 (spin) | 500 | H24O12 | 7.553 | 6 | −189.25167 |  | 0.1471 |
| VASP | r2scan+rvv10 | 600 | H24O12 | 7.623 | 6 | −189.36414 | 0.038 | 0.0126 |
| VASP | r2scan+rvv10 | 600 | H24O12 | 7.623 | 16 | −189.36403 | −0.232 | 0.0126 |
| VASP | r2scan+rvv10 (spin) | 500 | H24O12 | 7.799 | 6 | −189.14530 |  | 0.1302 |
| VASP | r2scan+rvv10 | 600 | H24O12 | 7.701 | 6 | −189.29033 | 0.054 | 0.0072 |
| VASP | r2scan+rvv10 | 600 | H24O12 | 7.701 | 18 | −189.29000 | −0.189 | 0.0077 |
| VASP | r2scan+rvv10 (spin) | 500 | H8O4 | 6.227 | 12 | −63.04217 |  | 0.1829 |
| VASP | r2scan+rvv10 | 600 | H8O4 | 6.064 | 12 | −63.09340 | 0.126 | 0.0226 |
| VASP | r2scan+rvv10 | 600 | H8O4 | 6.064 | 40 | −63.09294 | −0.169 | 0.0225 |
| VASP | r2scan+rvv10 (spin) | 500 | Zn2O2 | 11.788 | 21 | −35.15906 |  | 0.0176 |
| VASP | r2scan+rvv10 | 600 | Zn2O2 | 11.757 | 10 | −35.15202 | −0.087 | 0.0009 |
| VASP | r2scan+rvv10 | 600 | Zn2O2 | 11.757 | 48 | −35.15797 | −0.015 | 0.0007 |
| VASP | r2scan+rvv10 (spin) | 500 | Zn4H8O8 | 10.445 | 10 | −133.21659 |  | 0.1111 |
| VASP | r2scan+rvv10 | 600 | Zn4H8O8 | 10.278 | 8 | −133.26584 | 0.076 | 0.0080 |
| VASP | r2scan+rvv10 | 600 | Zn4H8O8 | 10.278 | 27 | −133.26684 | −0.095 | 0.0088 |
